# Local structure and the atoms' vibrations: LiLaYGe3Se9Cl, polymorph S14

The nominal charges in LiLaYGe3Se9Cl are Li +1, La +3, Y +3, Ge +4, Se -2 and Cl -1.

Local structure and the atoms' vibrations of polymorph S14: near contacts, from the learned potential's harmonic phonons
| Pair | Contacts in the primitive cell | Mean length (Å) | Static variance (Å²) | Thermal σ² at 20 K (Å²) | At 300 K | Range of lengths (Å) | Range of σ² at 300 K |
| --- | --- | --- | --- | --- | --- | --- | --- |
| Li–Cl | 8 | 2.354 | 0.0085 | 0.0099 | 0.0185 | 2.277 to 2.569 | 0.0115 to 0.0476 |
| Li–Se from 2.62 Å | 7 | 2.763 | 0.0097 | 0.0120 | 0.0351 | 2.624 to 2.940 | 0.0201 to 0.0549 |
| Li–Se from 3.19 Å | 1 | 3.195 | 0.0000 | 0.0310 | 0.1942 | 3.195 to 3.195 | 0.1942 to 0.1942 |
| La–Cl | 3 | 2.762 | 0.0020 | 0.0027 | 0.0060 | 2.703 to 2.809 | 0.0050 to 0.0069 |
| Ge–Se | 48 | 2.373 | 0.0038 | 0.0017 | 0.0032 | 2.273 to 2.488 | 0.0023 to 0.0051 |
| Y–Se from 2.86 Å | 29 | 2.963 | 0.0183 | 0.0029 | 0.0113 | 2.858 to 3.337 | 0.0064 to 0.0560 |
| Y–Se from 3.73 Å | 3 | 3.760 | 0.0005 | 0.0070 | 0.0561 | 3.727 to 3.778 | 0.0412 to 0.0786 |
| La–Se from 2.99 Å | 29 | 3.150 | 0.0236 | 0.0029 | 0.0137 | 2.991 to 3.627 | 0.0064 to 0.0820 |
| La–Se from 3.86 Å | 1 | 3.864 | 0.0000 | 0.0046 | 0.0339 | 3.864 to 3.864 | 0.0339 to 0.0339 |

The atoms' vibrations in S14, where β is the reduced partition function ratio for a nominal isotope one unit heavier than the element's mean mass
| Element | Kinetic energy at 300 K (meV) | Mean force constant (N/m) | 1000 ln β per mass unit at 300 K | At 600 K |
| --- | --- | --- | --- | --- |
| Li | 44.56 | 33 | 28.15 | 7.26 |
| Cl | 40.89 | 61 | 2.24 | 0.57 |
| Ge | 42.53 | 223 | 1.97 | 0.50 |
| Se | 40.65 | 119 | 0.90 | 0.23 |
| Y | 40.62 | 132 | 0.79 | 0.20 |
| La | 39.96 | 131 | 0.33 | 0.08 |

Limits and warnings
The motion is harmonic, so the peaks are symmetric. These values have no error bar of their own.
For Li in S14 41% of the rms force isn't harmonic at 300 K, so that element's motion is rough from there.
No separate long-range electric term is added to the phonons, so the splitting of longitudinal from transverse optical modes is missing at Γ and rough near it.

Wall time and hardware
The phonons, the pair distributions and the neutron spectra together, in the learned potential, for S14 (64 atoms in the cell): 75 s on one H100 and 20 CPU cores, both shared with up to five other calculations.
